# Searches of neighbouring compositions: KRb3Ca6Au2F18

DFT here is VASP in r²SCAN+rVV10. “The potential” is a learned interatomic potential.

KRb2Ca3AuF10, as DFT relaxed it:
C2; a 31.139, b 4.473, c 8.441, α 90.0, β 90.0, γ 90.0
K 4c 0.433 0.842 0.250
Rb 4c 0.071 0.342 0.250
Rb 4c 0.214 0.342 0.750
Ca 4c 0.140 0.860 0.996
Ca 4c 0.360 0.325 0.495
Ca 2b 0.000 0.838 0.500
Ca 2a 0.000 0.847 0.000
Au 4c 0.204 0.342 0.250
F 4c 0.070 0.856 0.939
F 4c 0.430 0.329 0.439
F 4c 0.207 0.030 0.080
F 4c 0.134 0.360 0.970
F 4c 0.125 0.842 0.250
F 4c 0.366 0.824 0.470
F 4c 0.334 0.342 0.250
F 4c 0.483 0.342 0.750
F 2a 0.000 0.347 0.000
F 4c 0.207 0.654 0.421
F 2b 0.000 0.338 0.500
Rb has 8 F at 2.69–3.13 Å; K has 8 F at 2.70–2.98 Å; Ca has 6 F at 2.18–2.35 Å; Au has 2 F at 2.01 Å.

The relaxation of KRb2Ca3AuF10 on the coarser k-mesh, printed by the script:
step   energy/eV  volume/Å³  force/(eV/Å)  pressure/GPa  cycles
   1  -419.17563    593.712        0.2089        -0.278      12
   2  -419.17517    581.909        0.2172         0.632      25
   3   -419.1935    587.861        0.0187         -0.05      27

VASP's OSZICAR for KRb2Ca3AuF10, on the final 5×3×2 k-mesh:
       N       E                     dE             d eps       ncg     rms          rms(c)
DAV:   1    -0.419371280898E+03   -0.41937E+03   -0.76488E+00  9784   0.214E+01    0.399E+01
DAV:   2    -0.419224864847E+03    0.14642E+00   -0.15744E+00 10496   0.100E+01    0.268E+01
DAV:   3    -0.419215801707E+03    0.90631E-02   -0.46606E-01 11600   0.449E+00    0.315E+00
DAV:   4    -0.419198455744E+03    0.17346E-01   -0.13474E-01 11624   0.293E+00    0.282E+00
DAV:   5    -0.419200006362E+03   -0.15506E-02   -0.22630E-02 11608   0.618E-01    0.198E+00
DAV:   6    -0.419199342537E+03    0.66383E-03   -0.66167E-03 11704   0.558E-01    0.219E+00
DAV:   7    -0.419196742650E+03    0.25999E-02   -0.48769E-03 11144   0.654E-01    0.528E-01
DAV:   8    -0.419196730389E+03    0.12261E-04   -0.26270E-03 11720   0.368E-01    0.328E-01
DAV:   9    -0.419196512827E+03    0.21756E-03   -0.98481E-04 11848   0.164E-01    0.112E-01
DAV:  10    -0.419196363965E+03    0.14886E-03   -0.41487E-04 11656   0.147E-01    0.190E-01
DAV:  11    -0.419196302603E+03    0.61362E-04   -0.19913E-04 10096   0.114E-01    0.430E-02
DAV:  12    -0.419196306447E+03   -0.38438E-05   -0.15303E-04  9368   0.612E-02    0.104E-01
DAV:  13    -0.419196305461E+03    0.98639E-06   -0.10725E-05  5160   0.281E-02
   1 F= -.41919631E+03 E0= -.41919631E+03  d E =-.153822E-24

KRb2Ca4AuF12, as DFT relaxed it:
P1; a 4.425, b 8.666, c 17.240, α 89.7, β 88.4, γ 89.1
K 0.029 0.000 0.748
K 0.022 0.504 0.749
Rb 0.000 0.000 0.996
Rb 0.000 0.500 0.998
Rb 0.971 0.999 0.250
Rb 0.977 0.497 0.244
Ca 0.534 0.760 0.623
Ca 0.512 0.750 0.868
Ca 0.552 0.249 0.624
Ca 0.514 0.253 0.868
Ca 0.485 0.749 0.124
Ca 0.446 0.750 0.379
Ca 0.489 0.248 0.125
Ca 0.470 0.241 0.380
Au 0.998 0.999 0.501
Au 0.006 0.499 0.501
F 0.541 0.004 0.659
F 0.032 0.749 0.642
F 0.518 0.683 0.744
F 0.517 0.001 0.844
F 0.012 0.754 0.867
F 0.501 0.790 0.996
F 0.648 0.505 0.578
F 0.052 0.258 0.638
F 0.533 0.324 0.745
F 0.511 0.501 0.897
F 0.014 0.247 0.867
F 0.499 0.211 0.997
F 0.483 0.998 0.145
F 0.985 0.749 0.123
F 0.464 0.703 0.253
F 0.458 0.996 0.350
F 0.946 0.733 0.367
F 0.348 0.843 0.503
F 0.488 0.499 0.106
F 0.989 0.248 0.123
F 0.483 0.291 0.253
F 0.365 0.495 0.423
F 0.970 0.260 0.363
F 0.649 0.155 0.500
Rb has 10 or 12 F at 2.79–3.39 Å; K has 8 F at 2.68–3.00 Å; Ca has 6 F at 2.19–2.39 Å; Au has 2 F at 2.04–2.05 Å.

The relaxation of KRb2Ca4AuF12 on the coarser k-mesh, printed by the script:
step   energy/eV  volume/Å³  force/(eV/Å)  pressure/GPa  cycles
   1  -478.94722    666.332        0.1628        -0.361      17
   2  -478.93822    653.088        0.1654         0.734       5
   3   -478.9677    660.744        0.0128        -0.024      17

VASP's OSZICAR for KRb2Ca4AuF12, on the final 5×3×2 k-mesh:
       N       E                     dE             d eps       ncg     rms          rms(c)
DAV:   1    -0.478971452655E+03   -0.47897E+03   -0.36119E-04  8160   0.464E-02    0.219E-01
DAV:   2    -0.478971454780E+03   -0.21255E-05   -0.24936E-05  6152   0.329E-02    0.212E-01
DAV:   3    -0.478971457292E+03   -0.25116E-05   -0.30028E-05  6536   0.339E-02    0.791E-02
DAV:   4    -0.478971456347E+03    0.94539E-06   -0.76480E-06  5736   0.260E-02    0.124E-02
DAV:   5    -0.478971456015E+03    0.33163E-06   -0.42709E-06  5272   0.140E-02
   1 F= -.47897146E+03 E0= -.47897146E+03  d E =-.194867E-22

KRb2Ca5AuF14, as DFT relaxed it:
P1; a 6.452, b 6.461, c 10.200, α 76.6, β 86.8, γ 62.4
K 0.593 0.936 0.311
Rb 0.960 0.007 0.005
Rb 0.237 0.391 0.010
Ca 0.653 0.437 0.668
Ca 0.274 0.592 0.351
Ca 0.299 0.123 0.666
Ca 0.950 0.798 0.658
Ca 0.929 0.263 0.344
Au 0.598 0.691 0.975
F 0.197 0.826 0.793
F 0.619 0.538 0.432
F 0.646 0.084 0.755
F 0.954 0.881 0.431
F 0.269 0.237 0.435
F 0.605 0.808 0.611
F 0.579 0.950 0.054
F 0.294 0.504 0.599
F 0.005 0.402 0.768
F 0.581 0.355 0.229
F 0.608 0.431 0.896
F 0.003 0.578 0.223
F 0.957 0.161 0.581
F 0.184 0.992 0.227
Rb has 6 or 7 F at 2.62–3.14 Å; K has 8 F at 2.52–2.97 Å; Ca has 7 F at 2.21–2.45 Å; Au has 2 F at 1.97–2.00 Å.

The relaxation of KRb2Ca5AuF14 on the coarser k-mesh, printed by the script:
step   energy/eV  volume/Å³  force/(eV/Å)  pressure/GPa  cycles
   1  -269.02101    371.181        0.2342        -0.371      13
   2  -269.02886    363.795        0.2341         0.512      15
   3  -269.03999     365.82        0.0201         0.022      16

VASP's OSZICAR for KRb2Ca5AuF14, on the final 4×4×3 k-mesh:
       N       E                     dE             d eps       ncg     rms          rms(c)
DAV:   1    -0.269054845390E+03   -0.26905E+03   -0.51707E+00 10984   0.176E+01    0.566E+01
DAV:   2    -0.269082054981E+03   -0.27210E-01   -0.10669E+00 11176   0.890E+00    0.357E+01
DAV:   3    -0.269045376583E+03    0.36678E-01   -0.20719E-01 12440   0.503E+00    0.753E+00
DAV:   4    -0.269043571339E+03    0.18052E-02   -0.64409E-02 11984   0.217E+00    0.227E+00
DAV:   5    -0.269042081869E+03    0.14895E-02   -0.16436E-02 12904   0.769E-01    0.125E+00
DAV:   6    -0.269040882477E+03    0.11994E-02   -0.43274E-03 12992   0.597E-01    0.733E-01
DAV:   7    -0.269040106750E+03    0.77573E-03   -0.21927E-03 12528   0.444E-01    0.422E-01
DAV:   8    -0.269039981001E+03    0.12575E-03   -0.11983E-03 12416   0.247E-01    0.247E-01
DAV:   9    -0.269039951648E+03    0.29353E-04   -0.20712E-04 12280   0.118E-01    0.465E-02
DAV:  10    -0.269039943484E+03    0.81640E-05   -0.10770E-04 12016   0.784E-02    0.124E-01
DAV:  11    -0.269039944421E+03   -0.93735E-06   -0.28407E-05  7256   0.403E-02
   1 F= -.26903994E+03 E0= -.26903994E+03  d E =-.672011E-14

KRb2Ca4Au2F13, as DFT relaxed it:
P1; a 3.746, b 13.207, c 15.624, α 101.3, β 93.8, γ 90.0
K 0.119 0.028 0.563
K 0.473 0.001 0.001
Rb 0.974 0.226 0.852
Rb 0.953 0.741 0.883
Rb 0.646 0.530 0.570
Rb 0.977 0.497 0.984
Ca 0.590 0.205 0.425
Ca 0.072 0.414 0.338
Ca 0.036 0.113 0.216
Ca 0.514 0.318 0.125
Ca 0.098 0.705 0.418
Ca 0.570 0.916 0.340
Ca 0.537 0.612 0.210
Ca 0.012 0.822 0.127
Au 0.323 0.476 0.772
Au 0.189 0.336 0.641
Au 0.548 0.973 0.760
Au 0.610 0.834 0.629
F 0.989 0.298 0.030
F 0.508 0.477 0.098
F 0.476 0.375 0.844
F 0.595 0.051 0.461
F 0.072 0.232 0.354
F 0.594 0.376 0.424
F 0.558 0.087 0.296
F 0.514 0.148 0.136
F 0.551 0.439 0.262
F 0.035 0.292 0.205
F 0.110 0.223 0.529
F 0.477 0.092 0.874
F 0.662 0.079 0.694
F 0.485 0.806 0.026
F 0.001 0.980 0.099
F 0.433 0.872 0.832
F 0.111 0.551 0.454
F 0.577 0.734 0.348
F 0.094 0.878 0.424
F 0.059 0.588 0.290
F 0.014 0.651 0.130
F 0.049 0.940 0.262
F 0.533 0.796 0.203
F 0.633 0.721 0.518
F 0.456 0.593 0.887
F 0.170 0.584 0.709
Rb has 6 or 7 F at 2.63–3.23 Å; K has 6 F at 2.46–2.85 Å; Ca has 7 or 8 F at 2.21–2.57 Å; Au has 1 or 3 F at 1.96–2.16 Å; Au–Au contacts of 2.49–2.50 Å.

The relaxation of KRb2Ca4Au2F13 on the coarser k-mesh, printed by the script:
step   energy/eV  volume/Å³  force/(eV/Å)  pressure/GPa  cycles
   1   -586.3059    762.692        0.2893        -0.086      13
   2  -586.30314    747.533        0.2856         0.708      27
   3  -586.33813    756.095        0.0261        -0.042      23

VASP's OSZICAR for KRb2Ca4Au2F13, on the final 6×2×2 k-mesh:
       N       E                     dE             d eps       ncg     rms          rms(c)
DAV:   1    -0.586473235158E+03   -0.58647E+03   -0.11676E+01 12480   0.176E+01    0.996E+01
DAV:   2    -0.586392826368E+03    0.80409E-01   -0.20163E+00 14248   0.105E+01    0.589E+01
DAV:   3    -0.586356046269E+03    0.36780E-01   -0.41285E-01 15048   0.330E+00    0.354E+00
DAV:   4    -0.586346941680E+03    0.91046E-02   -0.71630E-02 15512   0.197E+00    0.196E+00
DAV:   5    -0.586347025210E+03   -0.83530E-04   -0.26634E-02 15744   0.919E-01    0.220E+00
DAV:   6    -0.586346833101E+03    0.19211E-03   -0.82467E-03 15616   0.488E-01    0.123E+00
DAV:   7    -0.586346334235E+03    0.49887E-03   -0.25661E-03 15456   0.361E-01    0.695E-01
DAV:   8    -0.586346278701E+03    0.55534E-04   -0.12322E-03 15480   0.212E-01    0.518E-01
DAV:   9    -0.586346155474E+03    0.12323E-03   -0.51001E-04 15208   0.147E-01    0.647E-02
DAV:  10    -0.586346061131E+03    0.94343E-04   -0.14616E-04 10792   0.122E-01    0.106E-01
DAV:  11    -0.586346065243E+03   -0.41119E-05   -0.24564E-04 12664   0.683E-02    0.214E-02
DAV:  12    -0.586346058719E+03    0.65237E-05   -0.21774E-05  6616   0.388E-02
   1 F= -.58634606E+03 E0= -.58634606E+03  d E =-.293258E-59

The lowest states of the two searches for KRb2Ca4AuF12, in the potential:
group  atoms  Å³/atom  meV/atom
P1        40    16.66       0.0
P1        40    16.66       0.5
Pmm2      40    16.65       1.0
P1        40    16.63       1.0
P-1       40    16.68       1.2
P1        40    16.66       1.3
P2/m      20    16.64       1.7
P1        40    16.63       1.9
P2/m      40    16.66       2.0
P2/m      40    16.66       2.0
P2/m      20    16.68       2.2
P1        40    16.63       2.5

The lowest of them:
P1; a 4.432, b 8.686, c 17.320, α 89.7, β 88.3, γ 88.9
K 0.032 0.999 0.748
K 0.025 0.504 0.749
Rb 0.000 0.000 0.997
Rb 0.000 0.500 0.998
Rb 0.967 0.999 0.250
Rb 0.974 0.497 0.245
Ca 0.533 0.759 0.623
Ca 0.514 0.749 0.869
Ca 0.561 0.249 0.624
Ca 0.516 0.252 0.869
Ca 0.483 0.749 0.124
Ca 0.438 0.751 0.378
Ca 0.487 0.248 0.125
Ca 0.470 0.242 0.379
Au 0.999 0.999 0.501
Au 0.004 0.500 0.500
F 0.545 0.003 0.659
F 0.032 0.747 0.642
F 0.519 0.683 0.745
F 0.519 0.001 0.844
F 0.014 0.754 0.868
F 0.502 0.792 0.997
F 0.651 0.505 0.578
F 0.061 0.259 0.637
F 0.538 0.323 0.745
F 0.512 0.501 0.898
F 0.017 0.247 0.868
F 0.498 0.208 0.997
F 0.481 0.999 0.146
F 0.983 0.749 0.123
F 0.459 0.700 0.252
F 0.454 0.997 0.349
F 0.937 0.735 0.367
F 0.344 0.842 0.503
F 0.487 0.499 0.104
F 0.987 0.248 0.123
F 0.483 0.295 0.253
F 0.357 0.495 0.423
F 0.969 0.259 0.363
F 0.655 0.156 0.500
Rb has 9 or 10 F at 2.79–3.40 Å; K has 8 F at 2.69–3.02 Å; Ca has 6 F at 2.19–2.40 Å; Au has 2 F at 2.03 Å.

The lowest states of the two searches for KRb3Ca5Au2F16, in the potential:
group  atoms  Å³/atom  meV/atom
P1        54    16.89       0.0
P1        54    17.19       0.3
P1        54    17.23       1.2
P1        54    17.16       1.9
P1        54    17.20       2.0
P1        54    17.19       2.2
P1        54    16.89       5.3
P1        54    19.47       5.5
P1        54    16.93       5.9
P1        54    19.44       7.0
P1        54    17.00       7.4
P1        27    19.16       7.6

The lowest of them:
P1; a 3.521, b 13.116, c 19.859, α 88.7, β 85.4, γ 86.1
K 0.655 0.441 0.435
K 0.384 0.546 0.133
Rb 0.801 0.809 0.169
Rb 0.621 0.706 0.518
Rb 0.500 0.449 0.957
Rb 0.077 0.977 0.544
Rb 0.957 0.091 0.715
Rb 0.911 0.714 0.985
Ca 0.116 0.169 0.410
Ca 0.251 0.622 0.310
Ca 0.625 0.309 0.266
Ca 0.682 0.890 0.361
Ca 0.204 0.065 0.233
Ca 0.523 0.817 0.700
Ca 0.170 0.184 0.892
Ca 0.047 0.615 0.797
Ca 0.652 0.361 0.778
Ca 0.908 0.920 0.858
Au 0.127 0.296 0.094
Au 0.196 0.000 0.043
Au 0.880 0.291 0.582
Au 0.144 0.496 0.613
F 0.934 0.523 0.044
F 0.113 0.253 0.999
F 0.162 0.014 0.354
F 0.694 0.164 0.200
F 0.145 0.844 0.440
F 0.293 0.448 0.315
F 0.608 0.269 0.380
F 0.607 0.087 0.461
F 0.137 0.354 0.189
F 0.787 0.616 0.236
F 0.145 0.209 0.295
F 0.359 0.727 0.087
F 0.717 0.628 0.382
F 0.225 0.796 0.307
F 0.717 0.964 0.257
F 0.281 0.970 0.139
F 0.146 0.541 0.515
F 0.097 0.299 0.487
F 0.719 0.090 0.850
F 0.664 0.279 0.676
F 0.103 0.029 0.947
F 0.099 0.450 0.835
F 0.643 0.288 0.884
F 0.426 0.946 0.782
F 0.130 0.457 0.711
F 0.568 0.643 0.727
F 0.183 0.250 0.783
F 0.067 0.788 0.625
F 0.515 0.622 0.870
F 0.413 0.843 0.908
F 0.992 0.790 0.775
F 0.528 0.970 0.643
Rb has 6 or 7 F at 2.59–3.19 Å; K has 6 or 7 F at 2.50–2.93 Å; Ca has 6 to 8 F at 2.22–2.59 Å; Au has 2 F at 1.96–2.05 Å.

The lowest states of the two searches for KRb2Ca5Au2F15, in the potential:
group  atoms  Å³/atom  meV/atom
P1        25    16.56       0.0
P1        25    16.62       5.3
P1        25    17.04       6.8
P1        50    16.60       7.0
P1        50    16.69       7.4
P1        50    17.03       8.4
P1        50    15.88       9.9
P1        50    17.55      10.0
Cc        50    15.86      10.1
P1        50    17.59      11.2
P1        50    17.60      11.3
P1        50    15.91      11.7

The lowest of them:
P1; a 5.815, b 6.586, c 12.209, α 101.7, β 92.0, γ 114.2
K 0.346 0.480 0.211
Rb 0.061 0.917 0.769
Rb 0.791 0.318 0.361
Ca 0.702 0.183 0.030
Ca 0.436 0.559 0.917
Ca 0.054 0.836 0.092
Ca 0.702 0.260 0.697
Ca 0.289 0.496 0.615
Au 0.662 0.813 0.470
Au 0.216 0.936 0.412
F 0.661 0.539 0.072
F 0.324 0.858 0.956
F 0.440 0.127 0.169
F 0.066 0.711 0.265
F 0.379 0.176 0.557
F 0.103 0.369 0.769
F 0.391 0.491 0.426
F 0.903 0.138 0.538
F 0.593 0.550 0.747
F 0.491 0.880 0.673
F 0.935 0.540 0.597
F 0.104 0.471 0.030
F 0.929 0.116 0.172
F 0.813 0.888 0.955
F 0.557 0.254 0.868
Rb has 7 F at 2.72–3.21 Å; K has 6 F at 2.50–2.67 Å; Ca has 7 F at 2.20–2.51 Å; Au has 2 F at 1.99–2.01 Å.

The lowest states of the two searches for KRb2Ca4Au2F13, in the potential:
group  atoms  Å³/atom  meV/atom
P1        44    17.33       0.0
P1        44    17.34       0.0
P1        44    17.32       0.0
P1        44    17.27       0.1
P1        44    17.35       0.2
P1        44    17.33       2.0
P1        44    17.54      18.3
P1        44    17.49      19.1
P1        44    17.65      19.1
P1        44    17.50      19.4
P1        44    17.55      19.6
P1        44    17.57      19.6

The lowest of them:
P1; a 3.763, b 13.226, c 15.661, α 101.3, β 93.8, γ 90.0
K 0.118 0.029 0.562
K 0.474 0.002 0.001
Rb 0.969 0.225 0.856
Rb 0.962 0.738 0.883
Rb 0.647 0.531 0.569
Rb 0.974 0.499 0.985
Ca 0.591 0.206 0.425
Ca 0.071 0.415 0.338
Ca 0.035 0.115 0.215
Ca 0.513 0.319 0.125
Ca 0.096 0.706 0.419
Ca 0.569 0.917 0.340
Ca 0.536 0.613 0.211
Ca 0.011 0.823 0.128
Au 0.325 0.472 0.771
Au 0.194 0.333 0.641
Au 0.549 0.969 0.761
Au 0.609 0.831 0.631
F 0.988 0.300 0.031
F 0.506 0.479 0.098
F 0.470 0.373 0.843
F 0.594 0.051 0.460
F 0.072 0.232 0.354
F 0.594 0.377 0.423
F 0.557 0.089 0.296
F 0.514 0.150 0.136
F 0.550 0.440 0.262
F 0.035 0.294 0.206
F 0.112 0.224 0.528
F 0.472 0.090 0.872
F 0.654 0.072 0.692
F 0.484 0.807 0.028
F 0.002 0.981 0.099
F 0.449 0.870 0.834
F 0.112 0.552 0.455
F 0.575 0.735 0.349
F 0.092 0.879 0.424
F 0.058 0.589 0.290
F 0.013 0.653 0.131
F 0.048 0.941 0.263
F 0.532 0.798 0.203
F 0.631 0.723 0.519
F 0.458 0.590 0.884
F 0.176 0.577 0.706
Rb has 6 or 7 F at 2.63–3.11 Å; K has 6 F at 2.47–2.85 Å; Ca has 7 or 8 F at 2.22–2.57 Å; Au has 1 or 3 F at 1.94–2.15 Å; Au–Au contacts of 2.48–2.49 Å.

The lowest states of the two searches for KRb2Ca5AuF14, in the potential:
group  atoms  Å³/atom  meV/atom
P1        23    16.14       0.0
P1        23    16.13       0.3
P1        23    16.10       0.4
P1        46    16.08       0.6
P1        23    15.98       1.0
P1        46    16.07       1.6
P1        46    17.05       6.9
P1        46    17.18       7.2
P1        46    17.19       7.3
P1        46    17.17       7.7
P1        23    17.10       8.3
P1        23    16.81       8.5

The lowest of them:
P1; a 6.462, b 6.485, c 10.254, α 77.7, β 87.5, γ 62.3
K 0.592 0.930 0.311
Rb 0.952 0.013 0.005
Rb 0.245 0.396 0.009
Ca 0.654 0.439 0.667
Ca 0.273 0.586 0.352
Ca 0.298 0.127 0.665
Ca 0.951 0.801 0.658
Ca 0.930 0.256 0.345
Au 0.599 0.695 0.975
F 0.193 0.837 0.794
F 0.619 0.535 0.432
F 0.645 0.090 0.753
F 0.953 0.877 0.431
F 0.269 0.234 0.436
F 0.606 0.808 0.614
F 0.576 0.954 0.054
F 0.295 0.506 0.598
F 0.007 0.409 0.765
F 0.581 0.347 0.231
F 0.612 0.438 0.894
F 0.005 0.565 0.223
F 0.957 0.161 0.580
F 0.183 0.979 0.229
Rb has 6 F at 2.61–3.16 Å; K has 8 F at 2.53–3.03 Å; Ca has 7 F at 2.21–2.47 Å; Au has 2 F at 1.96–1.98 Å.

The lowest states of the two searches for KRb2Ca3AuF10, in the potential:
group  atoms  Å³/atom  meV/atom
C2        34    17.46       0.0
C2        34    17.23       1.0
C2        34    17.36       1.2
C2        34    17.47       1.4
C2        34    17.37       1.5
P1        34    17.47       1.6
P1        51    19.23       6.2
P1        51    19.26       6.5
P1        51    18.05       6.5
Cm        34    19.16       6.7
P1        51    19.27       6.7
P1        51    19.26       6.7

The lowest of them:
C2; a 31.354, b 4.478, c 8.458, α 90.0, β 90.1, γ 90.0
K 4c 0.932 0.342 0.250
Rb 4c 0.570 0.842 0.250
Rb 4c 0.714 0.842 0.750
Ca 4c 0.639 0.364 0.996
Ca 4c 0.861 0.821 0.495
Ca 2b 0.500 0.337 0.500
Ca 2a 0.500 0.347 0.000
Au 4c 0.704 0.842 0.251
F 4c 0.570 0.358 0.939
F 4c 0.930 0.826 0.438
F 4c 0.707 0.534 0.081
F 4c 0.633 0.864 0.971
F 4c 0.624 0.342 0.251
F 4c 0.867 0.321 0.470
F 4c 0.834 0.842 0.249
F 4c 0.983 0.842 0.750
F 2a 0.500 0.847 0.000
F 4c 0.707 0.151 0.421
F 2b 0.500 0.837 0.500
Rb has 8 F at 2.69–3.14 Å; K has 8 F at 2.69–3.00 Å; Ca has 6 F at 2.18–2.36 Å; Au has 2 F at 1.99 Å.
